# A shear to the peak of the stress for S473: Mn2Si3S9O

Its self-consistent runs, the preliminary ones and those for corrections included. Energies and band edges depend on the cutoff and k-points, and different programs and functionals share no zero
| Program | Functional | Cutoff (eV) | Cell | Å³/atom | k-points | Energy (eV) | Pressure (GPa) | Largest force (eV/Å) |
| --- | --- | --- | --- | --- | --- | --- | --- | --- |
| Our DFT code | r2scan+rvv10 (spin) | 500 | Mn2Si3O1S9 | 20.716 | 16 | −18448.57316 | 0.028 | 0.0576 |
| Our DFT code | r2scan+rvv10 (spin) | 500 | Mn2Si3O1S9 | 20.775 | 24 | −18448.57719 | −0.001 | 0.0014 |
| Our DFT code | r2scan+rvv10 (spin) | 500 | Mn2Si3O1S9 | 20.775 | 86 | −18448.57706 | −0.002 | 0.0019 |
| Our DFT code | r2scan+rvv10 (spin) | 500 | Mn2Si3O1S9 | 20.775 | 43 | −18448.57706 | −0.002 | 0.0019 |
| Our DFT code | r2scan+rvv10 (spin) | 500 | Mn2Si3O1S9 | 20.775 | 55 | −18448.57624 | 0.004 | 0.0017 |
| Our DFT code | r2scan+rvv10 (spin) | 500 | Mn2Si3O1S9 | 20.983 | 55 | −18448.56226 | −0.537 | 0.0011 |
| Our DFT code | r2scan+rvv10 (spin) | 500 | Mn2Si3O1S9 | 20.983 | 55 | −18448.56838 | −0.334 | 0.0016 |
| Our DFT code | r2scan+rvv10 (spin) | 500 | Mn2Si3O1S9 | 20.983 | 55 | −18448.57408 | −0.140 | 0.0017 |
| Our DFT code | r2scan+rvv10 (spin) | 500 | Mn2Si3O1S9 | 20.775 | 55 | −18448.57459 | 0.002 | 0.0013 |
| Our DFT code | r2scan+rvv10 (spin) | 500 | Mn2Si3O1S9 | 20.775 | 55 | −18448.57586 | −0.002 | 0.0011 |
| Our DFT code | r2scan+rvv10 (spin) | 500 | Mn2Si3O1S9 | 20.784 | 55 | −18448.57625 | −0.002 | 0.0010 |
| Our DFT code | r2scan+rvv10 (spin) | 500 | Mn2Si3O1S9 | 20.811 | 55 | −18448.56255 | 0.029 | 0.0009 |
| Our DFT code | r2scan+rvv10 (spin) | 500 | Mn2Si3O1S9 | 20.886 | 55 | −18448.56303 | 0.005 | 0.0019 |
| Our DFT code | r2scan+rvv10 (spin) | 500 | Mn2Si3O1S9 | 20.886 | 55 | −18448.56306 | 0.000 | 0.0022 |
| Our DFT code | r2scan+rvv10 (spin) | 500 | Mn2Si3O1S9 | 21.021 | 55 | −18448.53219 | 0.046 | 0.0018 |
| Our DFT code | r2scan+rvv10 (spin) | 500 | Mn2Si3O1S9 | 21.132 | 55 | −18448.53409 | −0.008 | 0.0019 |
| Our DFT code | r2scan+rvv10 (spin) | 500 | Mn2Si3O1S9 | 21.141 | 55 | −18448.53471 | −0.013 | 0.0018 |
| Our DFT code | r2scan+rvv10 (spin) | 500 | Mn2Si3O1S9 | 21.125 | 55 | −18448.53523 | −0.008 | 0.0010 |
| Our DFT code | r2scan+rvv10 (spin) | 500 | Mn2Si3O1S9 | 21.109 | 55 | −18448.53526 | −0.002 | 0.0011 |
| Our DFT code | r2scan+rvv10 (spin) | 500 | Mn2Si3O1S9 | 21.106 | 55 | −18448.53527 | −0.001 | 0.0010 |
| Our DFT code | r2scan+rvv10 (spin) | 500 | Mn2Si3O1S9 | 20.835 | 55 | −18448.57133 | −0.006 | 0.0008 |
| Our DFT code | r2scan+rvv10 (spin) | 500 | Mn2Si3O1S9 | 20.821 | 55 | −18448.57135 | −0.001 | 0.0003 |
| Our DFT code | r2scan+rvv10 (spin) | 500 | Mn2Si3O1S9 | 20.997 | 55 | −18448.54866 | 0.009 | 0.0005 |
| Our DFT code | r2scan+rvv10 (spin) | 500 | Mn2Si3O1S9 | 21.010 | 55 | −18448.54886 | −0.001 | 0.0015 |
| Our DFT code | r2scan+rvv10 (spin) | 500 | Mn2Si3O1S9 | 21.006 | 55 | −18448.54896 | 0.002 | 0.0016 |
| Our DFT code | r2scan+rvv10 (spin) | 500 | Mn2Si3O1S9 | 21.004 | 55 | −18448.54898 | −0.002 | 0.0009 |
| Our DFT code | r2scan+rvv10 (spin) | 500 | Mn2Si3O1S9 | 20.945 | 55 | −18448.55628 | −0.001 | 0.0005 |
| Our DFT code | r2scan+rvv10 (spin) | 500 | Mn2Si3O1S9 | 21.063 | 55 | −18448.54160 | −0.002 | 0.0008 |
| Our DFT code | r2scan+rvv10 (spin) | 500 | Mn2Si3O1S9 | 21.067 | 55 | −18448.54168 | −0.003 | 0.0017 |
| Our DFT code | r2scan+rvv10 (spin) | 500 | Mn2Si3O1S9 | 21.065 | 55 | −18448.54169 | 0.001 | 0.0012 |
